# Searches of neighbouring compositions: Ti2Sn3S7O28

DFT here is VASP in r²SCAN+rVV10. “The potential” is a learned interatomic potential.

TiSnS4O15, as DFT relaxed it:
R3; a 4.823, b 4.823, c 40.574, α 90.0, β 90.0, γ 120.0
Ti 3a 0.333 0.667 0.392
Sn 3a 0.333 0.667 0.557
S 3a 0.000 0.000 0.602
S 3a 0.000 0.000 0.434
S 3a 0.667 0.333 0.350
S 3a 0.667 0.333 0.513
O 9b 0.405 0.026 0.364
O 9b 0.968 0.609 0.527
O 9b 0.283 0.984 0.586
O 3a 0.000 0.000 0.468
O 3a 0.667 0.333 0.478
O 3a 0.333 0.667 0.649
O 9b 0.260 0.307 0.419
Ti has 6 O at 1.92–1.96 Å; Sn has 6 O at 2.04–2.06 Å; S has 3 or 4 O at 1.40–1.54 Å.

The relaxation of TiSnS4O15 on the coarser k-mesh, printed by the script:
step   energy/eV  volume/Å³  force/(eV/Å)  pressure/GPa  cycles
   1  -192.34623    272.532         0.419         2.359      12
   2  -192.33859    278.018        0.3972         1.857      11
   3  -192.38405    272.462        0.0362        -0.041      11

VASP's OSZICAR for TiSnS4O15, on the final 6×6×2 k-mesh:
       N       E                     dE             d eps       ncg     rms          rms(c)
DAV:   1    -0.193423995983E+03   -0.19342E+03   -0.44194E+00 10072   0.399E+01    0.566E+00
DAV:   2    -0.192425812391E+03    0.99818E+00   -0.17247E+00  9720   0.202E+01    0.231E+00
DAV:   3    -0.192396119274E+03    0.29693E-01   -0.24193E-01  9400   0.693E+00    0.155E+00
DAV:   4    -0.192389928296E+03    0.61910E-02   -0.56716E-02  9936   0.340E+00    0.682E-01
DAV:   5    -0.192389261493E+03    0.66680E-03   -0.16715E-02  9600   0.175E+00    0.311E-01
DAV:   6    -0.192388728266E+03    0.53323E-03   -0.44465E-03  9840   0.104E+00    0.157E-01
DAV:   7    -0.192388251209E+03    0.47706E-03   -0.12593E-03  9360   0.693E-01    0.742E-02
DAV:   8    -0.192388124367E+03    0.12684E-03   -0.25782E-04 10096   0.249E-01    0.146E-02
DAV:   9    -0.192388113772E+03    0.10594E-04   -0.86811E-05  9424   0.789E-02    0.133E-02
DAV:  10    -0.192388104713E+03    0.90592E-05   -0.34037E-06  4504   0.617E-02    0.459E-03
DAV:  11    -0.192388102671E+03    0.20417E-05   -0.89532E-06  4472   0.433E-02
   1 F= -.19238810E+03 E0= -.19238810E+03  d E =-.172978E-11

TiSnS3O12, as DFT relaxed it:
P1; a 5.168, b 5.315, c 7.586, α 92.1, β 93.0, γ 94.7
Ti 0.363 0.279 0.903
Sn 0.629 0.514 0.324
S 0.874 0.597 0.729
S 0.477 0.008 0.529
S 0.870 0.038 0.108
O 0.389 0.765 0.424
O 0.852 0.813 0.215
O 0.065 0.422 0.810
O 0.751 0.030 0.568
O 0.110 0.024 0.014
O 0.426 0.466 0.096
O 0.604 0.466 0.761
O 0.641 0.038 0.983
O 0.395 0.215 0.412
O 0.895 0.272 0.222
O 0.319 0.009 0.685
O 0.897 0.543 0.529
Ti has 6 O at 1.74–2.14 Å; Sn has 6 O at 1.98–2.11 Å; S has 3 or 4 O at 1.43–1.54 Å.

The relaxation of TiSnS3O12 on the coarser k-mesh, printed by the script:
step   energy/eV  volume/Å³  force/(eV/Å)  pressure/GPa  cycles
   1  -161.94593    205.083        0.3802         2.255      10
   2  -161.94472    209.209        0.3667         0.813      12
   3  -161.97291    206.703         0.048         0.081      12
   4   -161.9731    207.175        0.0183        -0.032      11

VASP's OSZICAR for TiSnS3O12, on the final 5×5×3 k-mesh:
       N       E                     dE             d eps       ncg     rms          rms(c)
DAV:   1    -0.162052554412E+03   -0.16205E+03   -0.36630E+00 11336   0.288E+01    0.303E+00
DAV:   2    -0.162011896171E+03    0.40658E-01   -0.53299E-01 11632   0.118E+01    0.213E+00
DAV:   3    -0.161974434555E+03    0.37462E-01   -0.67636E-02 11424   0.467E+00    0.136E+00
DAV:   4    -0.161974633518E+03   -0.19896E-03   -0.23914E-02 11624   0.284E+00    0.354E-01
DAV:   5    -0.161974309440E+03    0.32408E-03   -0.41485E-03 11200   0.875E-01    0.167E-01
DAV:   6    -0.161974306888E+03    0.25519E-05   -0.53052E-04 11864   0.234E-01    0.741E-02
DAV:   7    -0.161974303050E+03    0.38381E-05   -0.84040E-05 11192   0.132E-01    0.363E-02
DAV:   8    -0.161974304049E+03   -0.99916E-06   -0.84872E-06  6496   0.429E-02
   1 F= -.16197430E+03 E0= -.16197430E+03  d E =-.362315E-11

TiSnS2O9, as DFT relaxed it:
P1; a 4.677, b 5.203, c 7.759, α 108.7, β 99.2, γ 101.2
Ti 0.520 0.388 0.605
Sn 0.085 0.549 0.054
S 0.867 0.155 0.274
S 0.110 0.862 0.693
O 0.816 0.858 0.162
O 0.243 0.013 0.582
O 0.742 0.304 0.160
O 0.112 0.043 0.879
O 0.714 0.161 0.429
O 0.276 0.651 0.713
O 0.190 0.299 0.352
O 0.797 0.710 0.581
O 0.725 0.416 0.814
Ti has 6 O at 1.69–2.16 Å; Sn has 3 O at 2.12–2.27 Å; S has 4 O at 1.44–1.50 Å.

The relaxation of TiSnS2O9 on the coarser k-mesh, printed by the script:
step   energy/eV  volume/Å³  force/(eV/Å)  pressure/GPa  cycles
   1  -131.44162    169.269        0.3941          1.27      11
   2  -131.43951    172.675        0.3877         0.298      12
   3  -131.45669    170.406        0.0554          0.03      12
   4  -131.45698    170.421        0.0155        -0.048      12

VASP's OSZICAR for TiSnS2O9, on the final 5×5×3 k-mesh:
       N       E                     dE             d eps       ncg     rms          rms(c)
DAV:   1    -0.131531695000E+03   -0.13153E+03   -0.25114E+00  8840   0.256E+01    0.237E+00
DAV:   2    -0.131484907364E+03    0.46788E-01   -0.50135E-01  9296   0.147E+01    0.185E+00
DAV:   3    -0.131453440350E+03    0.31467E-01   -0.10981E-01  8880   0.531E+00    0.101E+00
DAV:   4    -0.131456228756E+03   -0.27884E-02   -0.22593E-02  8496   0.167E+00    0.343E-01
DAV:   5    -0.131456951030E+03   -0.72227E-03   -0.38952E-03  8528   0.662E-01    0.908E-02
DAV:   6    -0.131457013916E+03   -0.62886E-04   -0.60668E-04  8776   0.349E-01    0.501E-02
DAV:   7    -0.131456996251E+03    0.17665E-04   -0.19367E-04  7720   0.178E-01    0.176E-02
DAV:   8    -0.131456984194E+03    0.12058E-04   -0.56720E-05  6816   0.544E-02    0.719E-03
DAV:   9    -0.131456969765E+03    0.14428E-04   -0.94048E-06  5000   0.422E-02    0.233E-03
DAV:  10    -0.131456969742E+03    0.23460E-07   -0.16763E-06  4072   0.253E-02
   1 F= -.13145697E+03 E0= -.13145697E+03  d E =-.581964E-25

TiSn2S4O16, as DFT relaxed it:
P1; a 4.793, b 8.700, c 8.954, α 117.2, β 103.5, γ 92.5
Ti 0.021 0.465 0.512
Sn 0.803 0.790 0.228
Sn 0.288 0.079 0.788
S 0.492 0.206 0.500
S 0.547 0.721 0.525
S 0.922 0.347 0.088
S 0.152 0.751 0.929
O 0.658 0.321 0.452
O 0.397 0.611 0.582
O 0.660 0.215 0.661
O 0.362 0.714 0.368
O 0.398 0.035 0.349
O 0.648 0.896 0.674
O 0.020 0.374 0.273
O 0.028 0.588 0.755
O 0.800 0.497 0.087
O 0.367 0.698 0.035
O 0.697 0.187 0.993
O 0.281 0.891 0.907
O 0.224 0.287 0.534
O 0.812 0.645 0.481
O 0.174 0.318 0.021
O 0.906 0.800 0.003
Ti has 6 O at 1.91–1.98 Å; Sn has 3 or 4 O at 2.16–2.48 Å; S has 4 O at 1.44–1.52 Å.

The relaxation of TiSn2S4O16 on the coarser k-mesh, printed by the script:
step   energy/eV  volume/Å³  force/(eV/Å)  pressure/GPa  cycles
   1  -226.09978    318.215        0.3465         1.537      12
   2    -226.091    311.889        0.3159         2.015      13
   3   -226.1226    318.339        0.0625        -0.217      14
   4  -226.12334    318.029        0.0238        -0.069      11

VASP's OSZICAR for TiSn2S4O16, on the final 5×3×3 k-mesh:
       N       E                     dE             d eps       ncg     rms          rms(c)
DAV:   1    -0.226923583305E+03   -0.22692E+03   -0.46808E+00  9584   0.371E+01    0.489E+00
DAV:   2    -0.226137584389E+03    0.78600E+00   -0.13696E+00  9552   0.188E+01    0.206E+00
DAV:   3    -0.226120322970E+03    0.17261E-01   -0.20742E-01  9840   0.756E+00    0.137E+00
DAV:   4    -0.226124998701E+03   -0.46757E-02   -0.79690E-02  9800   0.494E+00    0.514E-01
DAV:   5    -0.226125037928E+03   -0.39227E-04   -0.24347E-02  9632   0.248E+00    0.404E-01
DAV:   6    -0.226124330101E+03    0.70783E-03   -0.61445E-03  9672   0.841E-01    0.135E-01
DAV:   7    -0.226124403699E+03   -0.73599E-04   -0.12945E-03  9536   0.582E-01    0.117E-01
DAV:   8    -0.226124246198E+03    0.15750E-03   -0.66142E-04  9832   0.425E-01    0.630E-02
DAV:   9    -0.226124186755E+03    0.59443E-04   -0.14612E-04  9064   0.179E-01    0.298E-02
DAV:  10    -0.226124152942E+03    0.33813E-04   -0.10634E-04  9232   0.114E-01    0.123E-02
DAV:  11    -0.226124145023E+03    0.79190E-05   -0.72004E-06  4656   0.475E-02    0.457E-03
DAV:  12    -0.226124144981E+03    0.41515E-07   -0.27429E-06  4416   0.368E-02
   1 F= -.22612414E+03 E0= -.22612414E+03  d E =-.103077E-41

SO2, as DFT relaxed it:
Aea2; a 5.858, b 5.778, c 6.016, α 90.0, β 90.0, γ 90.0
S 4a 0.500 0.000 0.494
O 8b 0.355 0.153 0.621
S has 2 O at 1.44 Å.

The relaxation of SO2 on the coarser k-mesh, printed by the script:
step  energy/eV  volume/Å³  force/(eV/Å)  pressure/GPa  cycles
   1  -45.05468    121.763        0.2016        -1.634       7
   2  -45.07119    119.343        0.1865        -1.562       9
   3  -45.12655     110.16        0.1085        -1.041      11
   4  -45.14977    100.855        0.0907         0.228      11
   5  -45.14622    101.606        0.2819        -0.857      10
   6  -45.15042    101.791        0.0139        -0.027       9

VASP's OSZICAR for SO2, on the final 6×6×4 k-mesh:
       N       E                     dE             d eps       ncg     rms          rms(c)
DAV:   1    -0.451580720373E+02   -0.45158E+02   -0.12078E+00  3152   0.173E+01    0.136E+00
DAV:   2    -0.451507846847E+02    0.72874E-02   -0.44831E-02  3744   0.176E+00    0.823E-01
DAV:   3    -0.451498537587E+02    0.93093E-03   -0.75559E-03  3448   0.618E-01    0.245E-01
DAV:   4    -0.451500225393E+02   -0.16878E-03   -0.83559E-04  4192   0.302E-01    0.644E-02
DAV:   5    -0.451500069788E+02    0.15561E-04   -0.11784E-04  3416   0.871E-02    0.209E-02
DAV:   6    -0.451500122945E+02   -0.53158E-05   -0.23895E-05  4320   0.567E-02    0.458E-03
DAV:   7    -0.451500125517E+02   -0.25718E-06   -0.60683E-07  2168   0.852E-03
   1 F= -.45150013E+02 E0= -.45150013E+02  d E =-.353541E-29

The lowest states of the two searches for TiSn2S4O16, in the potential:
group  atoms  Å³/atom  meV/atom
P1        23    13.84       0.0
P-1       23    13.71       0.7
P-1       23    13.71       0.7
P1        23    14.15       3.1
P1        23    13.91       3.4
P1        23    14.23       6.4
P1        23    14.38       7.0
P1        23    14.45       8.3
P1        46    14.25       8.4
P1        46    13.52      11.5
P1        46    14.38      14.7
P1        23    14.11      19.7

The lowest of them:
P1; a 4.783, b 8.689, c 8.984, α 117.0, β 103.7, γ 92.4
Ti 0.021 0.466 0.512
Sn 0.806 0.785 0.223
Sn 0.288 0.080 0.792
S 0.492 0.208 0.500
S 0.547 0.723 0.525
S 0.920 0.346 0.090
S 0.153 0.748 0.927
O 0.660 0.324 0.454
O 0.395 0.612 0.580
O 0.658 0.216 0.660
O 0.364 0.717 0.370
O 0.400 0.037 0.350
O 0.646 0.897 0.674
O 0.017 0.376 0.274
O 0.032 0.586 0.753
O 0.798 0.495 0.086
O 0.370 0.697 0.033
O 0.695 0.187 0.995
O 0.279 0.889 0.905
O 0.224 0.289 0.532
O 0.812 0.647 0.483
O 0.172 0.316 0.024
O 0.907 0.795 0.000
Ti has 6 O at 1.89–1.98 Å; Sn has 3 or 4 O at 2.15–2.48 Å; S has 4 O at 1.43–1.52 Å.

The lowest states of the two searches for TiSnS3O12, in the potential:
group  atoms  Å³/atom  meV/atom
P1        17    12.06       0.0
P1        17    12.06       0.0
R3        17    13.91       4.3
P1        17    13.45       4.4
P1        17    13.46       4.4
P1        17    13.64       4.7
P1        17    13.64       4.7
Pm        34    13.54       4.9
P1        17    13.72       5.5
P1        51    13.56       5.6
P1        34    12.07       8.4
P1        34    12.03      10.4

The lowest of them:
P1; a 5.155, b 5.291, c 7.560, α 92.1, β 92.9, γ 94.6
Ti 0.365 0.281 0.904
Sn 0.631 0.514 0.327
S 0.875 0.597 0.729
S 0.477 0.009 0.529
S 0.869 0.038 0.107
O 0.390 0.766 0.423
O 0.847 0.812 0.215
O 0.065 0.421 0.809
O 0.752 0.030 0.566
O 0.109 0.024 0.015
O 0.428 0.464 0.097
O 0.605 0.467 0.761
O 0.641 0.037 0.983
O 0.397 0.217 0.412
O 0.891 0.271 0.222
O 0.320 0.010 0.685
O 0.897 0.543 0.529
Ti has 6 O at 1.72–2.14 Å; Sn has 6 O at 1.98–2.09 Å; S has 3 or 4 O at 1.42–1.54 Å.

The lowest states of the two searches for TiSn2S5O19, in the potential:
group  atoms  Å³/atom  meV/atom
P1        27    13.59       0.0
P1        54    13.48       2.2
P1        27    13.78       3.7
P1        27    13.49       4.5
P1        54    13.59       6.8
P1        54    13.47       7.9
P1        27    13.57       8.6
P1        54    13.51       9.1
P1        27    13.61      16.0
P1        27    13.18      33.7
P1        27    13.35      34.0
P1        54    13.25      45.0

The lowest of them:
P1; a 7.415, b 7.424, c 7.564, α 96.9, β 116.7, γ 92.7
Ti 0.062 0.739 0.280
Sn 0.459 0.496 0.563
Sn 0.267 0.265 0.859
S 0.349 0.845 0.757
S 0.694 0.476 0.289
S 0.221 0.136 0.236
S 0.941 0.564 0.823
S 0.796 0.052 0.455
O 0.970 0.109 0.651
O 0.416 0.250 0.382
O 0.234 0.103 0.042
O 0.602 0.589 0.397
O 0.820 0.354 0.413
O 0.045 0.214 0.217
O 0.839 0.960 0.303
O 0.502 0.768 0.698
O 0.288 0.402 0.671
O 0.353 0.779 0.926
O 0.810 0.605 0.236
O 0.535 0.375 0.099
O 0.145 0.803 0.578
O 0.736 0.448 0.767
O 0.960 0.709 0.993
O 0.092 0.431 0.930
O 0.223 0.580 0.331
O 0.240 0.956 0.305
O 0.403 0.049 0.790
Ti has 5 O at 1.67–2.04 Å, not counting any longer bonds; Sn has 6 O at 1.90–2.21 Å; S has 2 to 4 O at 1.41–1.57 Å.

The lowest states of the two searches for TiSnS2O9, in the potential:
group  atoms  Å³/atom  meV/atom
P1        13    13.02       0.0
P1        13    13.02       0.0
P1        26    13.72       2.4
P1        26    13.23       3.8
P1        26    14.29       4.4
P1        26    13.85       4.8
P1        26    13.86       5.0
P1        13    12.94       9.3
P4        13    12.27      20.7
P4        13    12.10      21.6
P1        13    13.17      22.0
P1        26    13.50      22.8

The lowest of them:
P1; a 4.672, b 5.182, c 7.742, α 108.6, β 99.2, γ 101.2
Ti 0.520 0.388 0.607
Sn 0.089 0.550 0.060
S 0.867 0.154 0.274
S 0.109 0.862 0.693
O 0.817 0.857 0.161
O 0.244 0.013 0.582
O 0.743 0.303 0.158
O 0.111 0.045 0.878
O 0.712 0.160 0.427
O 0.274 0.650 0.713
O 0.188 0.298 0.351
O 0.798 0.710 0.581
O 0.726 0.419 0.814
Ti has 6 O at 1.68–2.17 Å; Sn has 4 O at 2.16–2.58 Å; S has 4 O at 1.44–1.49 Å.

The lowest states of the two searches for Ti2Sn2S5O21, in the potential:
group  atoms  Å³/atom  meV/atom
P1        30    13.12       0.0
P1        60    13.07       0.9
P1        30    14.18       1.3
P1        30    12.86       2.9
P1        60    14.18       5.4
P1        60    12.76       5.8
P1        30    13.50       8.8
P1        30    15.21      10.0
P1        30    13.66      11.6
P1        60    13.36      12.7
P1        30    13.82      13.6
P1        30    13.72      14.6

The lowest of them:
P1; a 6.249, b 8.019, c 8.271, α 101.6, β 97.0, γ 100.6
Ti 0.620 0.698 0.325
Ti 0.013 0.656 0.787
Sn 0.029 0.081 0.016
Sn 0.622 0.328 0.527
S 0.137 0.797 0.441
S 0.550 0.059 0.133
S 0.333 0.435 0.969
S 0.697 0.990 0.669
S 0.103 0.301 0.388
O 0.319 0.725 0.365
O 0.523 0.186 0.280
O 0.092 0.692 0.581
O 0.511 0.538 0.105
O 0.345 0.026 0.011
O 0.408 0.316 0.851
O 0.594 0.900 0.173
O 0.730 0.143 0.056
O 0.913 0.093 0.773
O 0.296 0.309 0.524
O 0.156 0.343 0.049
O 0.623 0.537 0.428
O 0.566 0.116 0.624
O 0.955 0.827 0.933
O 0.774 0.494 0.738
O 0.918 0.269 0.489
O 0.080 0.117 0.270
O 0.573 0.873 0.748
O 0.757 0.902 0.511
O 0.936 0.717 0.303
O 0.235 0.565 0.897
Ti has 4 or 6 O at 1.69–2.26 Å, not counting any longer bonds; Sn has 6 O at 1.96–2.10 Å; S has 3 or 4 O at 1.41–1.59 Å.

The lowest states of the two searches for TiSnS4O15, in the potential:
group  atoms  Å³/atom  meV/atom
R3        21    12.98       0.0
R3        21    12.98       0.0
P1        21    12.84       0.4
P1        42    13.02       1.0
P1        21    12.89       2.6
P1        21    12.93       2.6
P1        21    13.06       3.2
P1        21    13.07       3.2
P1        42    13.09       5.6
P1        21    12.95       6.1
P1        21    13.09       6.4
P1        21    13.10       6.4

The lowest of them:
R3; a 4.823, b 4.823, c 40.594, α 90.0, β 90.0, γ 120.0
Ti 3a 0.000 0.000 0.274
Sn 3a 0.000 0.000 0.109
S 3a 0.333 0.667 0.065
S 3a 0.333 0.667 0.233
S 3a 0.667 0.333 0.316
S 3a 0.667 0.333 0.153
O 9b 0.358 0.076 0.302
O 9b 0.937 0.635 0.140
O 9b 0.313 0.946 0.081
O 3a 0.333 0.667 0.199
O 3a 0.667 0.333 0.188
O 3a 0.000 0.000 0.018
O 9b 0.641 0.921 0.248
Ti has 6 O at 1.91–1.94 Å; Sn has 6 O at 2.02–2.04 Å; S has 3 or 4 O at 1.40–1.53 Å.
